# Local structure and the atoms' vibrations: NaCr3Cl8O, polymorph S39

The nominal charges in NaCr3Cl8O are Na +1, Cr +3, Cl -1 and O -2.

Local structure and the atoms' vibrations of polymorph S39: near contacts, from the learned potential's harmonic phonons
| Pair | Contacts in the primitive cell | Mean length (Å) | Static variance (Å²) | Thermal σ² at 20 K (Å²) | At 300 K | Range of lengths (Å) | Range of σ² at 300 K |
| --- | --- | --- | --- | --- | --- | --- | --- |
| Na–O | 2 | 2.204 | 0.0000 | 0.0048 | 0.0080 | 2.203 to 2.204 | 0.0080 to 0.0080 |
| Cl–O from 2.81 Å | 2 | 2.817 | 0.0000 | 0.0038 | 0.0059 | 2.813 to 2.820 | 0.0059 to 0.0060 |
| Cl–O from 3.08 Å | 12 | 3.139 | 0.0019 | 0.0052 | 0.0113 | 3.076 to 3.205 | 0.0109 to 0.0117 |
| Cr–O | 4 | 1.849 | 0.0000 | 0.0023 | 0.0026 | 1.843 to 1.856 | 0.0026 to 0.0027 |
| Na–Cl | 8 | 2.818 | 0.0015 | 0.0075 | 0.0240 | 2.765 to 2.875 | 0.0184 to 0.0303 |
| Cr–Cl | 32 | 2.366 | 0.0015 | 0.0027 | 0.0047 | 2.301 to 2.469 | 0.0037 to 0.0064 |

The atoms' vibrations in S39, where β is the reduced partition function ratio for a nominal isotope one unit heavier than the element's mean mass
| Element | Kinetic energy at 300 K (meV) | Mean force constant (N/m) | 1000 ln β per mass unit at 300 K | At 600 K |
| --- | --- | --- | --- | --- |
| O | 54.47 | 224 | 35.72 | 9.72 |
| Na | 40.80 | 38 | 3.26 | 0.83 |
| Cl | 42.34 | 103 | 3.78 | 0.96 |
| Cr | 44.72 | 258 | 4.33 | 1.13 |

Limits and warnings
The motion is harmonic, so the peaks are symmetric. These values have no error bar of their own.
The potential has no spins, so magnetic order, its heat capacity and its coupling to the lattice are left out.
For Na in S39 57% of the rms force isn't harmonic at 600 K, so that element's motion is rough from there.
No separate long-range electric term is added to the phonons, so the splitting of longitudinal from transverse optical modes is missing at Γ and rough near it.
A shell ends at the widest gap in its distances that begins within 1.35 times the shortest. For loose contacts a small change of structure can move that end far, so their counts and means can't be compared between polymorphs. The Cl–O contacts stop at 3.205 Å, and the next is at 3.950 Å.

Wall time and hardware
The phonons, the pair distributions and the neutron spectra together, in the learned potential, for S39 (26 atoms in the cell): 9 s on one H100 and 20 CPU cores, both shared with up to five other calculations.
